# Phonons of Ag3Hg in DFT: NaInAgHgO2

Calculated with VASP (r²SCAN+rVV10) and phonopy.

## The displacements

| Run | Atom | Displacement (Å) | Energy above the undisplaced cell (meV) | Restoring force over displacement (eV/Å²) | Electronic steps |
| --- | --- | --- | --- | --- | --- |
| 1 | Ag 1 | 0.0141 0.0141 0.0000 | 1.35 | 4.369 | 11 |
| 2 | Hg 49 | 0.0141 0.0141 0.0000 | 1.17 | 5.367 | 11 |
| 3 | Ag 1 | −0.0141 −0.0141 0.0000 | 1.35 | 4.369 | 11 |
| 4 | Hg 49 | −0.0141 −0.0141 0.0000 | 1.17 | 5.377 | 11 |

## The run that the report quotes

```
DAV:   5    -0.168008095717E+04    0.69016E-04   -0.22581E-03 35528   0.280E-01    0.154E-01
DAV:   6    -0.168008093965E+04    0.17519E-04   -0.73816E-04 40016   0.903E-02    0.807E-02
DAV:   7    -0.168008097173E+04   -0.32076E-04   -0.53967E-05 36736   0.225E-02    0.668E-02
DAV:   8    -0.168008103123E+04   -0.59507E-04   -0.22945E-05 25496   0.125E-02    0.116E-02
DAV:   9    -0.168008106716E+04   -0.35932E-04   -0.32404E-06 15016   0.163E-02    0.309E-03
DAV:  10    -0.168008107093E+04   -0.37692E-05   -0.43634E-06 17600   0.558E-03    0.211E-03
DAV:  11    -0.168008106997E+04    0.95856E-06   -0.11475E-06 13776   0.590E-03
   1 F= -.16800811E+04 E0= -.16800374E+04  d E =-.873541E-01
```

```
  FREE ENERGIE OF THE ION-ELECTRON SYSTEM (eV)
  ---------------------------------------------------
  free  energy   TOTEN  =     -1680.08106997 eV

  energy  without entropy=    -1679.99371589  energy(sigma->0) =    -1680.03739293
 POSITION                                       TOTAL-FORCE (eV/Angst)
 -----------------------------------------------------------------------------------
      2.07419      0.00000      2.07419        -0.009688      0.002789     -0.012238
      6.22257      0.00000      2.07419         0.000087      0.000030     -0.000103
     10.37095      0.00000      2.07419         0.000064      0.000026      0.000091
     14.51934      0.00000      2.07419        -0.010043      0.002983      0.012764
     10.37095     -4.14838      2.07419        -0.000203     -0.000698     -0.000286
      6.22257      4.14838      2.07419        -0.000198     -0.000703      0.000260
     10.37095      4.14838      2.07419         0.000020     -0.000085      0.000041
      6.22257     -4.14838      2.07419         0.000039     -0.000077     -0.000042
     18.66772      0.00000      6.22257         0.000064      0.000026     -0.000091
      6.22257      0.00000      6.22257        -0.010043      0.002983     -0.012764
     10.37095      0.00000      6.22257        -0.009688      0.002789      0.012238
     14.51934      0.00000      6.22257         0.000087      0.000030      0.000103
     10.37095     -4.14838      6.22257         0.000020     -0.000085     -0.000041
     14.51934     -4.14838      6.22257         0.000039     -0.000077      0.000042
     10.37095      4.14838      6.22257        -0.000203     -0.000698      0.000286
     14.51934      4.14838      6.22257        -0.000198     -0.000703     -0.000260
      8.29676     -6.22257      2.07419         0.002789     -0.009688     -0.012238
      4.14838      2.07419      2.07419        -0.000698     -0.000203     -0.000286
      8.29676      2.07419      2.07419         0.000026      0.000064      0.000091
     12.44515      2.07419      2.07419        -0.000085      0.000020      0.000041
      8.29676     -2.07419      2.07419         0.000030      0.000087     -0.000103
     12.44515     -2.07419      2.07419        -0.000703     -0.000198      0.000260
      8.29676      6.22257      2.07419         0.002983     -0.010043      0.012764
      4.14838     -2.07419      2.07419        -0.000077      0.000039     -0.000042
     16.59353      2.07419      6.22257         0.000026      0.000064     -0.000091
     12.44515     -6.22257      6.22257        -0.000085      0.000020     -0.000041
      8.29676      2.07419      6.22257         0.002789     -0.009688      0.012238
     12.44515      2.07419      6.22257        -0.000698     -0.000203      0.000286
      8.29676     -2.07419      6.22257         0.002983     -0.010043     -0.012764
     12.44515     -2.07419      6.22257        -0.000077      0.000039      0.000042
     16.59353     -2.07419      6.22257         0.000030      0.000087      0.000103
     12.44515      6.22257      6.22257        -0.000703     -0.000198     -0.000260
      2.07419      2.07419      0.00000        -0.021355     -0.021355      0.000000
      6.22257      2.07419      0.00000        -0.000088     -0.000108      0.000000
     10.37095      2.07419      0.00000         0.000290      0.000290      0.000000
      6.22257     -6.22257      0.00000         0.002597      0.002467      0.000000
     10.37095     -2.07419      0.00000        -0.000108     -0.000088      0.000000
      6.22257      6.22257      0.00000        -0.023544     -0.023544      0.000000
      2.07419     -2.07419      0.00000         0.002467      0.002597      0.000000
      6.22257     -2.07419      0.00000         0.000329      0.000329      0.000000
     10.37095     -6.22257      4.14838        -0.000332     -0.000332     -0.000462
      6.22257      2.07419      4.14838         0.000111      0.000093     -0.000006
     10.37095      2.07419      4.14838        -0.000332     -0.000332      0.000462
     14.51934      2.07419      4.14838         0.000111      0.000093      0.000006
     10.37095     -2.07419      4.14838         0.000093      0.000111     -0.000006
     14.51934     -2.07419      4.14838        -0.000323     -0.000323      0.000479
     10.37095      6.22257      4.14838         0.000093      0.000111      0.000006
      6.22257     -2.07419      4.14838        -0.000323     -0.000323     -0.000479
      8.28262      8.28262      0.00000         0.076045      0.076045      0.000000
      4.14838      0.00000      0.00000        -0.004160      0.000925      0.000000
      8.29676      0.00000      0.00000        -0.000423     -0.000423      0.000000
     12.44515      0.00000      0.00000        -0.004222      0.000951      0.000000
      8.29676     -4.14838      0.00000         0.000925     -0.004160      0.000000
      4.14838      4.14838      0.00000         0.000782      0.000782      0.000000
      8.29676      4.14838      0.00000         0.000951     -0.004222      0.000000
      4.14838     -4.14838      0.00000        -0.000221     -0.000221      0.000000
     16.59353      0.00000      4.14838         0.001017      0.001017      0.000063
      4.14838      0.00000      4.14838         0.000350     -0.000275      0.000499
      8.29676      0.00000      4.14838         0.001017      0.001017     -0.000063
     12.44515      0.00000      4.14838         0.000350     -0.000275     -0.000499
      8.29676     -4.14838      4.14838        -0.000275      0.000350      0.000499
     12.44515     -4.14838      4.14838        -0.000116     -0.000116      0.000059
      8.29676      4.14838      4.14838        -0.000275      0.000350     -0.000499
     12.44515      4.14838      4.14838        -0.000116     -0.000116     -0.000059
 -----------------------------------------------------------------------------------
    total drift:                               -0.000527     -0.000528      0.000001
```

## Frequencies at the wave vectors that the supercell holds, in THz

(−0.250, 0.250, 0.250): 1.30 1.30 2.27 2.27 2.47 2.68 2.97 2.97 3.39 4.27 4.27 4.28

(0.500, 0.500, 0.500): 1.67 1.67 1.67 1.69 1.69 2.01 2.01 2.01 4.59 4.74 4.74 4.74

(0.500, 0.500, 0.000): 1.74 1.74 1.83 2.12 2.31 2.83 3.02 3.02 3.94 3.96 3.96 4.16

(0.000, 0.500, 0.000): 1.78 1.78 2.16 2.16 2.53 2.97 3.20 3.59 3.64 3.64 3.75 3.75
